# Excerpts of the magnetic runs: MnSn4HN3 (part 2 of 3)

These runs are our DFT code's, and start from VASP's structure. Unless another functional is named they are based on r²SCAN, with a Hubbard U where the polymorph has one.

The nominal charges in MnSn4HN3 are Mn +2, Sn +2, H -1 and N -3.

The order that is called the lowest from here on, polymorph S2103
uddduu in 200/010/001
By total energy a primitive cell, a run in another supercell lies below it, because the two supercells' parallel starts differ by more than its lead over that run. That can come from their k-meshes, or from a parallel start trapped in a higher state, which would flatter its supercell's orders, so this order may not be the lowest.

Heisenberg fit, E = −Σ J s·s′ over pairs of unit spins within 11.5 Å, polymorph S2103: 48 orders, rms energy 127.353 meV, rms miss of an order that is left out 7.199 meV
pair   distance (Å)  pairs a cell  J (meV)         error (meV)
Mn–Mn  3.15–3.15     3             -27.896         0.464
Mn–Mn  4.13–4.13     1             -3.038          1.190
Mn–Mn  5.19–5.21     2             -0.895          0.658
Mn–Mn  5.80–5.81     2             -0.475          0.836
Mn–Mn  6.11–6.14     2             0.316           0.775
Mn–Mn  6.31–6.31     3             -3.985          0.560
Mn–Mn  7.30–7.34     2             not determined
Mn–Mn  7.52–7.55     3             not determined
Mn–Mn  7.61–7.61     1             not determined
Mn–Mn  9.46–9.46     3             not determined
Mn–Mn  9.64–9.64     1             not determined
Mn–Mn  9.69–9.69     1             not determined
Mn–Mn  9.78–9.81     3             not determined
Mn–Mn  9.83–9.86     2             not determined
Mn–Mn  9.90–9.90     1             not determined
Mn–Mn  10.31–10.34   2             not determined
Mn–Mn  10.74–10.78   4             not determined
Mn–Mn  10.84–10.84   1             not determined
Mn–Mn  11.20–11.20   1             not determined
Mn–Mn  11.27–11.27   1             not determined
Mn–Mn  11.36–11.36   1             not determined




Classical Monte Carlo on the fitted couplings, without anisotropy, polymorph S2103. Those that aren't determined keep the damped fit's own values. The order parameter m is the root of the spins' share in their strongest wavevector, and the other columns are the largest cell's. χ is from the net moment's mean square with nothing subtracted, so in a cell with a net moment it grows with the cell
T (K)  m, 336 spins  m, 1440 spins  m, 4032 spins  C (k_B a spin)  χ (μB/T a spin)  net moment / saturation  wavevector
5      0.555         0.387          0.331          1.00            0.0057           0.001                    0.5 0 0.167
6.69   0.579         0.360          0.285          0.94            0.00554          0.001                    0.5 0.25 0.667
8.87   0.540         0.362          0.273          0.91            0.00587          0.002                    0.5 0 0
11     0.578         0.369          0.262          1.09            0.00561          0.002                    0.5 0 0.167
14.6   0.534         0.333          0.262          1.11            0.00552          0.002                    0.5 0.125 0.833
19.3   0.516         0.313          0.232          1.13            0.00572          0.002                    0.5 0.125 0.167
23.9   0.458         0.305          0.215          1.00            0.00598          0.003                    0.5 0.25 0.667
31.7   0.444         0.276          0.188          1.04            0.00611          0.003                    0.5 0.125 0.167

Peaks in that Monte Carlo, polymorph S2103
spins  peak of m's variance (K)  maximum of smoothed C (K)  its height (k_B a spin)
336    16.02                     2                          1.12
1440   6.04                      16.8                       1.13
4032   14.29                     6.23                       1.06
peak of m's variance for 8 sets of couplings drawn from the fit's errors, each cooled through half as many temperatures, 336 spins (K): 13.4, 9.64, 9.95, 19.58, 26.23, 11.71, 13.69, 15.56
their standard deviation (K): 5.56
m at the lowest temperature (2 K), from the smallest cell to the largest: 0.573, 0.366, 0.439
the largest cell's strongest wavevector at the 17 temperatures below the peak: 0.5 0 0.167 at 5; 0.5 0 0.333 at 3; 0.5 0.125 0.667 at 3; 0.5 0.125 0 at 2; others at 4
its highest m there: 0.439, too low to establish an order with one wavevector

The lowest order after its own relaxation in r²SCAN+U+D4, polymorph S2103. A supercell has its own k-mesh, so this energy doesn't compare with the primitive cell's
state         atoms  volume (Å³ an atom)  space group  E (eV)         gap (eV)  moments (μB)
lowest order  54     21.983               P1           -175369.58705  0.0       Mn +4.06,-4.04,-4.01,-4.07,+4.02,+4.01


Our DFT code, the lowest of the runs with spin–orbit coupling, polymorph S2103. Fully relativistic potentials give this energy a zero of its own.
Magnetization: |M| = 0.0051 μB,  M = (-0.0034, -0.0007, +0.0038) μB
E sigma→0 (E₀):  -175111.705980 eV
--- Hubbard shell moments (per corrected site; Tr N in electrons; μ in μ_B) ---
  shell 0 (Mn): Tr N=5.2054  μ_S=(+0.9341, +4.0234, -2.1853)  μ_L=(+0.0002, +0.0009, -0.0013)  μ=(+0.9343, +4.0243, -2.1866)
  shell 1 (Mn): Tr N=5.2042  μ_S=(-0.9368, -4.0349, +2.1915)  μ_L=(-0.0004, -0.0002, +0.0001)  μ=(-0.9373, -4.0351, +2.1916)
  shell 2 (Mn): Tr N=5.2158  μ_S=(-0.9285, -3.9976, +2.1710)  μ_L=(-0.0001, +0.0002, +0.0011)  μ=(-0.9285, -3.9974, +2.1721)
  shell 3 (Mn): Tr N=5.2010  μ_S=(-0.9368, -4.0345, +2.1913)  μ_L=(-0.0005, -0.0012, +0.0012)  μ=(-0.9373, -4.0357, +2.1925)
  shell 4 (Mn): Tr N=5.2092  μ_S=(+0.9346, +4.0234, -2.1855)  μ_L=(+0.0014, -0.0003, -0.0006)  μ=(+0.9360, +4.0231, -2.1861)
  (the other shells' lines are left out)



On the structure relaxed in HSE06+D4, polymorph S2103 (54 atoms, P1, 20.759 Å³ an atom). The gaps are between the points of a coarse k-mesh, and so are upper limits
method and order          E (eV)         gap (eV)  net moment (μB)  moments (μB)
HSE06+D4, lowest order    -175082.28631  0.0       0.0              Mn +3.83,-3.83,-3.82,-3.83,+3.83,+3.82
HSE06+D4, parallel spins  -175081.29471  0.0       29.0             Mn +3.89,+3.89,+3.87,+3.89,+3.89,+3.87

The lowest order's own cell after that relaxation, and its moments over 0.3 μB, polymorph S2103
a =   6.4179   0.1063  -0.0138  (Å; length 6.419)
b =   1.7404  13.0363   0.4357  (Å; length 13.159)
c =   0.0872   5.7559  13.6222  (Å; length 14.789)
element  fractional position   moment (μB)
Mn       0.4709 0.8889 0.3261  +3.83
Mn       0.5117 0.8008 0.5991  -3.83
Mn       0.2200 0.8007 0.9722  -3.82
Mn       0.9711 0.8888 0.3261  -3.83
Mn       0.0116 0.8007 0.5992  +3.83
Mn       0.7199 0.8008 0.9722  +3.82

Starting structure, polymorph F3-3, from a relaxation in r²SCAN+rVV10 that didn't meet its tolerances
atoms  volume (Å³ an atom)
54     17.844

Our DFT code, linear response in r²SCAN+U, polymorph F3-3, in a first state, with U in = Mn 4.0 eV, cell repeated 1×1×1
Crystal: 54 atoms, lattice volume = 963.575 Å³
Mn (atom 24 and its equivalents): n₀ = 5.2237, χ₀ = -0.0792 eV⁻¹, χ = -0.0574 eV⁻¹, U = 4.773 eV
Mn (atom 25 and its equivalents): n₀ = 5.1939, χ₀ = -0.0668 eV⁻¹, χ = -0.0524 eV⁻¹, U = 4.100 eV
Mn (atom 26 and its equivalents): n₀ = 5.1848, χ₀ = -0.0660 eV⁻¹, χ = -0.0519 eV⁻¹, U = 4.130 eV
Mn (atom 27 and its equivalents): n₀ = 5.2201, χ₀ = -0.0837 eV⁻¹, χ = -0.0610 eV⁻¹, U = 4.442 eV
Mn (atom 28 and its equivalents): n₀ = 5.2240, χ₀ = -0.0820 eV⁻¹, χ = -0.0585 eV⁻¹, U = 4.912 eV
Mn (atom 29 and its equivalents): n₀ = 5.2252, χ₀ = -0.0799 eV⁻¹, χ = -0.0578 eV⁻¹, U = 4.794 eV

Our DFT code, linear response in r²SCAN+U, polymorph F3-3, in the lowest state of the search below, with U in = Mn 4.53 eV, cell repeated 1×1×1
Crystal: 54 atoms, lattice volume = 963.575 Å³
Mn (atom 24 and its equivalents): n₀ = 5.2145, χ₀ = -0.0729 eV⁻¹, χ = -0.0542 eV⁻¹, U = 4.710 eV
Mn (atom 25 and its equivalents): n₀ = 5.1844, χ₀ = -0.0613 eV⁻¹, χ = -0.0491 eV⁻¹, U = 4.045 eV
Mn (atom 26 and its equivalents): n₀ = 5.1758, χ₀ = -0.0605 eV⁻¹, χ = -0.0485 eV⁻¹, U = 4.080 eV
Mn (atom 27 and its equivalents): n₀ = 5.2094, χ₀ = -0.0765 eV⁻¹, χ = -0.0572 eV⁻¹, U = 4.396 eV
Mn (atom 28 and its equivalents): n₀ = 5.2152, χ₀ = -0.0753 eV⁻¹, χ = -0.0552 eV⁻¹, U = 4.824 eV
Mn (atom 29 and its equivalents): n₀ = 5.2161, χ₀ = -0.0735 eV⁻¹, χ = -0.0546 eV⁻¹, U = 4.714 eV



Occupation-matrix control in r²SCAN+U, polymorph F3-3, Mn with 5 electrons: 5 of 5 starts converged (the shell has 1 high-spin filling), and the lowest 5 are listed
start                        above lowest (eV an ion)  gap (eV)  moments (μB)
↑ z2 xz yz x2-y2 xy, ↓ none  0.0000                    0.00      Mn |m| 4.00 to 4.08
↑ z2 xz x2-y2 xy, ↓ z2       1.5636                    0.00      Mn |m| 2.50 to 3.99
↑ z2 xz x2-y2 xy, ↓ x2-y2    1.5659                    0.00      Mn |m| 2.50 to 3.99
↑ z2 x2-y2 xy, ↓ z2 x2-y2    2.3698                    0.00      Mn |m| 0.79 to 0.89
↑ z2 xz x2-y2, ↓ z2 x2-y2    2.3852                    0.00      Mn |m| 0.71 to 0.89

Our DFT code, U-ramping in r²SCAN+U, polymorph F3-3 (some columns)
ramp step   1: up U = 0.0000 eV  F+E_penalty+E_count = -175372.80249402 eV  (n_scf = 23, accepted)
ramp step   2: up U = 0.2500 eV  F+E_penalty+E_count = -175372.42775310 eV  (n_scf = 13, accepted)
ramp step   3: up U = 0.5000 eV  F+E_penalty+E_count = -175372.06462068 eV  (n_scf = 13, accepted)
ramp step   4: up U = 1.0000 eV  F+E_penalty+E_count = -175371.37045710 eV  (n_scf = 14, accepted)
ramp step   5: up U = 1.5000 eV  F+E_penalty+E_count = -175370.71577817 eV  (n_scf = 15, accepted)
ramp step   6: up U = 2.2500 eV  F+E_penalty+E_count = -175369.80024390 eV  (n_scf = 15, accepted)
ramp step   7: up U = 3.0000 eV  F+E_penalty+E_count = -175368.95571335 eV  (n_scf = 12, accepted)
ramp step   8: up U = 3.7500 eV  F+E_penalty+E_count = -175368.17393598 eV  (n_scf = 14, accepted)
ramp step   9: up U = 4.5000 eV  F+E_penalty+E_count = -175367.44806522 eV  (n_scf = 13, accepted)
ramp step  10: up U = 4.5300 eV  F+E_penalty+E_count = -175367.42010840 eV  (n_scf = 8, accepted)

The routes to the ground state at that U, polymorph F3-3. Each is named for its start, which the run is free to leave. The fillings tried have the nominal charge's count of electrons, or one within an electron of it. Where none of them beat the state that the search began with, an element's lowest filling is that state's
route                          E (eV)         gap (eV)  moments (μB)
lowest of all                  -175367.6091   0.0       Mn -4.01,-4.07,+4.06,+3.99,-3.99,+4.01
each element's lowest filling  -175367.41617  0.0       Mn +4.02,+4.08,+4.07,+4.00,+4.00,+4.03
Our code's search              -175367.6091   0.0       Mn -4.01,-4.07,+4.06,+3.99,-3.99,+4.01
U-ramping                      -175367.41619  0.0       Mn +4.02,+4.08,+4.07,+4.00,+4.00,+4.03

The state that goes on, after relaxation of the cell and atoms in r²SCAN+U+D4, polymorph F3-3
state      atoms  volume (Å³ an atom)  space group  E (eV)         gap (eV)  moments (μB)
filling 1  54     18.232               P1           -175373.87713  0.0       Mn +4.09,+4.17,+4.15,+4.11,+4.10,+4.11

The primitive cell to which the supercells and wavevectors below refer, and its spins, polymorph F3-3
a =   6.9462   0.0122   0.0181  (Å; length 6.946)
b =  -1.8090   8.6570  -0.0180  (Å; length 8.844)
c =  -1.9414  -2.8825  16.3661  (Å; length 16.731)
element  fractional position   moment (μB)
Mn       0.4550 0.3039 0.5047  +4.09
Mn       0.7764 0.9639 0.0390  +4.17
Mn       0.9447 0.6221 0.0568  +4.16
Mn       0.1316 0.8032 0.6749  +4.11
Mn       0.2943 0.6456 0.5090  +4.09
Mn       0.6139 0.9714 0.5008  +4.11

Collinear spin orders in r²SCAN+U, polymorph F3-3: the lowest 14 of 37, each against parallel spins in its own supercell (rows of the matrix on the primitive cell)
supercell    spins         above parallel (meV a primitive cell)  gap (eV)
101/011/002  uudududdudud  -204.758                               0.00
101/011/002  uududududdud  -204.664                               0.00
110/020/001  uduudududdud  -203.930                               0.00
101/011/002  uduudududdud  -203.423                               0.00
110/020/001  uudududdudud  -201.296                               0.00
100/011/002  uduudududdud  -197.589                               0.00
100/011/002  uududududdud  -196.285                               0.00
100/011/002  uudududdudud  -195.091                               0.00
100/020/001  uduudududdud  -188.808                               0.00
101/011/002  uudddudduuud  -175.786                               0.00
100/011/002  uudddudduuud  -172.789                               0.00
100/010/001  uuddud        -164.112                               0.00
200/010/001  uduudududdud  -163.685                               0.00
100/010/001  uduudu        -161.789                               0.00

The order that is called the lowest from here on, polymorph F3-3
uudududdudud in 101/011/002

Heisenberg fit, E = −Σ J s·s′ over pairs of unit spins within 8.25 Å, polymorph F3-3: 37 orders, rms energy 141.965 meV, rms miss of an order that is left out 8.903 meV
pair   distance (Å)  pairs a cell  J (meV)         error (meV)
Mn–Mn  3.29–3.34     3             -20.015         0.699
Mn–Mn  3.42–3.49     2             -17.458         0.858
Mn–Mn  4.84–4.84     1             -1.688          1.502
Mn–Mn  4.97–4.97     1             -0.159          1.419
Mn–Mn  5.66–5.71     2             -1.007          0.759
Mn–Mn  5.79–5.88     4             -0.555          0.520
Mn–Mn  5.95–6.01     5             -0.448          0.377
Mn–Mn  6.76–6.79     2             not determined
Mn–Mn  6.89–6.95     8             -0.636          0.214
Mn–Mn  7.01–7.01     1             not determined
Mn–Mn  7.49–7.49     1             not determined
Mn–Mn  7.64–7.67     2             not determined
Mn–Mn  7.93–7.93     1             not determined
Mn–Mn  8.12–8.12     1             not determined
Mn–Mn  8.24–8.24     1             not determined




Classical Monte Carlo on the fitted couplings, without anisotropy, polymorph F3-3. Those that aren't determined keep the damped fit's own values. The order parameter m is the root of the spins' share in their strongest wavevector, and the other columns are the largest cell's. χ is from the net moment's mean square with nothing subtracted, so in a cell with a net moment it grows with the cell
T (K)  m, 288 spins  m, 1152 spins  m, 4320 spins  C (k_B a spin)  χ (μB/T a spin)  net moment / saturation  wavevector
4.82   0.666         0.630          0.600          0.93            0.0159           0.002                    0.5 0.5 0.5
5.95   0.595         0.551          0.489          1.01            0.0146           0.002                    0.5 0.5 0
7.9    0.590         0.510          0.501          1.30            0.0162           0.003                    0.5 0.5 0.333
10     0.655         0.503          0.447          1.21            0.0165           0.003                    0.5 0.5 0.333
13     0.577         0.624          0.426          0.94            0.0179           0.003                    0.5 0.5 0.5
17.2   0.559         0.472          0.512          0.85            0.0147           0.004                    0.5 0.5 0.333
21.3   0.545         0.418          0.351          0.92            0.0155           0.004                    0.5 0.5 0.333
28.2   0.449         0.378          0.288          0.79            0.0146           0.005                    0.5 0.5 0.333

Peaks in that Monte Carlo, polymorph F3-3
spins  peak of m's variance (K)  maximum of smoothed C (K)  its height (k_B a spin)
288    19.77                     9.1                        1.12
1152   26.26                     6.86                       1.14
4320   14.14                     7.9                        1.18
peak of m's variance for 8 sets of couplings drawn from the fit's errors, each cooled through half as many temperatures, 288 spins (K): 11.72, 27.33, 36.02, 8.76, 11.75, 6.46, 11.08, 28.62
their standard deviation (K): 11.14
m at the lowest temperature (2 K), from the smallest cell to the largest: 0.624, 0.530, 0.577
the largest cell's strongest wavevector at the 19 temperatures below the peak: 0.5 0.5 0.333 at 8; 0.5 0.5 0.5 at 6; 0.5 0.5 0.167 at 4; 0.5 0.5 0 at 1
its highest m there: 0.600, too low to establish an order with one wavevector

The lowest order after its own relaxation in r²SCAN+U+D4, polymorph F3-3. A supercell has its own k-mesh, so this energy doesn't compare with the primitive cell's
state         atoms  volume (Å³ an atom)  space group  E (eV)        gap (eV)  moments (μB)
lowest order  108    18.2                 P1           -350749.1799  0.0       Mn |m| 4.06 to 4.13


Our DFT code, the lowest of the runs with spin–orbit coupling, polymorph F3-3. Fully relativistic potentials give this energy a zero of its own.
Magnetization: |M| = 0.0017 μB,  M = (+0.0000, +0.0003, +0.0017) μB
E sigma→0 (E₀):  -350233.399335 eV
--- Hubbard shell moments (per corrected site; Tr N in electrons; μ in μ_B) ---
  shell 0 (Mn): Tr N=5.2119  μ_S=(+0.1074, +0.7936, +4.5987)  μ_L=(+0.0000, +0.0001, +0.0001)  μ=(+0.1074, +0.7937, +4.5988)
  shell 1 (Mn): Tr N=5.1755  μ_S=(+0.1090, +0.8056, +4.6698)  μ_L=(-0.0000, +0.0001, +0.0010)  μ=(+0.1090, +0.8058, +4.6707)
  shell 2 (Mn): Tr N=5.1674  μ_S=(-0.1091, -0.8059, -4.6702)  μ_L=(+0.0000, -0.0001, -0.0011)  μ=(-0.1091, -0.8059, -4.6713)
  shell 3 (Mn): Tr N=5.1968  μ_S=(+0.1080, +0.7981, +4.6252)  μ_L=(-0.0000, +0.0002, +0.0009)  μ=(+0.1080, +0.7983, +4.6262)
  shell 4 (Mn): Tr N=5.2153  μ_S=(-0.1071, -0.7921, -4.5905)  μ_L=(-0.0000, -0.0001, -0.0001)  μ=(-0.1071, -0.7922, -4.5906)
  (the other shells' lines are left out)



On the structure relaxed in HSE06+D4, polymorph F3-3 (108 atoms, P1, 17.429 Å³ an atom). The gaps are between the points of a coarse k-mesh, and so are upper limits
method and order          E (eV)         gap (eV)  net moment (μB)  moments (μB)
HSE06+D4, lowest order    -350172.80151  0.0       0.0              Mn |m| 3.86 to 3.98
HSE06+D4, parallel spins  -350171.56381  0.0       60.0             Mn |m| 3.88 to 4.00

The lowest order's own cell after that relaxation, and its moments over 0.3 μB, polymorph F3-3
a =   5.0818   8.7081  -0.0304  (Å; length 10.082)
b =   8.3018  -8.4730  -0.0389  (Å; length 11.862)
c =  -4.6516   2.7659 -16.2955  (Å; length 17.171)
element  fractional position   moment (μB)
Mn       0.1326 0.8131 0.4935  +3.88
Mn       0.8414 0.9006 0.9554  +3.94
Mn       0.7478 0.1381 0.9411  -3.98
Mn       0.1371 0.3228 0.3297  +3.86
Mn       0.2175 0.5630 0.4892  -3.86
Mn       0.5459 0.5568 0.4964  +3.88
Mn       0.6326 0.3130 0.4935  -3.88
Mn       0.3414 0.4006 0.9554  -3.94
Mn       0.2478 0.6381 0.9411  +3.98
Mn       0.6371 0.8228 0.3297  -3.86
Mn       0.7175 0.0630 0.4892  +3.86
Mn       0.0459 0.0568 0.4964  -3.88

Starting structure, polymorph F3 (state F3-4), from a relaxation in r²SCAN+rVV10 that didn't meet its tolerances
atoms  volume (Å³ an atom)
54     17.818

Our DFT code, linear response in r²SCAN+U, polymorph F3, in a first state, with U in = Mn 4.0 eV, cell repeated 1×1×1
Crystal: 54 atoms, lattice volume = 962.187 Å³
Mn (atom 24 and its equivalents): n₀ = 5.2041, χ₀ = -0.1108 eV⁻¹, χ = -0.0685 eV⁻¹, U = 5.579 eV
Mn (atom 25 and its equivalents): n₀ = 5.2049, χ₀ = -0.0745 eV⁻¹, χ = -0.0566 eV⁻¹, U = 4.243 eV
Mn (atom 26 and its equivalents): n₀ = 5.2039, χ₀ = -0.1126 eV⁻¹, χ = -0.0691 eV⁻¹, U = 5.598 eV
Mn (atom 27 and its equivalents): n₀ = 5.1886, χ₀ = -0.0648 eV⁻¹, χ = -0.0516 eV⁻¹, U = 3.935 eV
Mn (atom 28 and its equivalents): n₀ = 5.2172, χ₀ = -0.0995 eV⁻¹, χ = -0.0645 eV⁻¹, U = 5.453 eV
Mn (atom 29 and its equivalents): n₀ = 5.2199, χ₀ = -0.0810 eV⁻¹, χ = -0.0596 eV⁻¹, U = 4.418 eV

Our DFT code, linear response in r²SCAN+U, polymorph F3, in the lowest state of the search below, with U in = Mn 4.87 eV, cell repeated 1×1×1
Crystal: 54 atoms, lattice volume = 962.187 Å³
Mn (atom 24 and its equivalents): n₀ = 5.1935, χ₀ = -0.1018 eV⁻¹, χ = -0.0626 eV⁻¹, U = 6.130 eV
Mn (atom 25 and its equivalents): n₀ = 5.1886, χ₀ = -0.0645 eV⁻¹, χ = -0.0508 eV⁻¹, U = 4.157 eV
Mn (atom 26 and its equivalents): n₀ = 5.1935, χ₀ = -0.1035 eV⁻¹, χ = -0.0631 eV⁻¹, U = 6.159 eV
Mn (atom 27 and its equivalents): n₀ = 5.1729, χ₀ = -0.0560 eV⁻¹, χ = -0.0461 eV⁻¹, U = 3.839 eV
Mn (atom 28 and its equivalents): n₀ = 5.2048, χ₀ = -0.0859 eV⁻¹, χ = -0.0586 eV⁻¹, U = 5.413 eV
Mn (atom 29 and its equivalents): n₀ = 5.2035, χ₀ = -0.0706 eV⁻¹, χ = -0.0540 eV⁻¹, U = 4.333 eV



Occupation-matrix control in r²SCAN+U, polymorph F3, Mn with 5 electrons: 5 of 5 starts converged (the shell has 1 high-spin filling), and the lowest 5 are listed
start                        above lowest (eV an ion)  gap (eV)  moments (μB)
↑ z2 xz yz x2-y2 xy, ↓ none  0.0000                    0.00      N |m| 0.00 to 0.19 Mn |m| 3.92 to 4.14
↑ z2 xz x2-y2 xy, ↓ z2       1.2564                    0.00      N |m| 0.00 to 0.16 Mn |m| 2.42 to 4.09
↑ z2 yz x2-y2 xy, ↓ z2       1.5355                    0.00      N |m| 0.00 to 0.11 Mn |m| 2.50 to 4.09
↑ z2 yz x2-y2, ↓ z2 x2-y2    2.3777                    0.00      N |m| 0.00 to 0.20 Mn |m| 0.73 to 0.89
↑ z2 x2-y2 xy, ↓ z2 x2-y2    2.3842                    0.00      N |m| 0.00 to 0.16 Mn |m| 0.73 to 0.89

Our DFT code, U-ramping in r²SCAN+U, polymorph F3 (some columns)
ramp step   1: up U = 0.0000 eV  F+E_penalty+E_count = -175372.80539734 eV  (n_scf = 26, accepted)
ramp step   2: up U = 0.2500 eV  F+E_penalty+E_count = -175372.38896677 eV  (n_scf = 12, accepted)
ramp step   3: up U = 0.5000 eV  F+E_penalty+E_count = -175371.98568274 eV  (n_scf = 12, accepted)
ramp step   4: up U = 1.0000 eV  F+E_penalty+E_count = -175371.21544877 eV  (n_scf = 12, accepted)
ramp step   5: up U = 1.5000 eV  F+E_penalty+E_count = -175370.48952826 eV  (n_scf = 12, accepted)
ramp step   6: up U = 2.2500 eV  F+E_penalty+E_count = -175369.47512465 eV  (n_scf = 13, accepted)
ramp step   7: up U = 3.0000 eV  F+E_penalty+E_count = -175368.54049427 eV  (n_scf = 13, accepted)
ramp step   8: up U = 3.7500 eV  F+E_penalty+E_count = -175367.67666914 eV  (n_scf = 12, accepted)
ramp step   9: up U = 4.5000 eV  F+E_penalty+E_count = -175366.87696564 eV  (n_scf = 13, accepted)
ramp step  10: up U = 4.8700 eV  F+E_penalty+E_count = -175366.50474608 eV  (n_scf = 12, accepted)

The routes to the ground state at that U, polymorph F3. Each is named for its start, which the run is free to leave. The fillings tried have the nominal charge's count of electrons, or one within an electron of it. Where none of them beat the state that the search began with, an element's lowest filling is that state's
route                          E (eV)         gap (eV)  moments (μB)
lowest of all                  -175366.66071  0.0       Mn +3.93,-4.09,+3.92,-4.14,-3.93,+4.01
each element's lowest filling  -175366.50133  0.0       N |m| 0.00 to 0.19 Mn +3.93,+4.11,+3.92,+4.14,+3.94,+4.03
Our code's search              -175366.66071  0.0       Mn +3.93,-4.09,+3.92,-4.14,-3.93,+4.01
U-ramping                      -175366.50134  0.0       N |m| 0.00 to 0.19 Mn +3.93,+4.11,+3.92,+4.14,+3.94,+4.03

Unlike fillings after relaxation of the cell and atoms in r²SCAN+U+D4, polymorph F3. The spin orders are calculated on filling 1
state                      atoms  volume (Å³ an atom)  space group  E (eV)         gap (eV)  moments (μB)
filling 1                  54     18.411               P1           -175373.18477  0.0       Mn +4.09,+4.19,+4.09,+4.23,+4.09,+4.15
filling 2 (stopped short)  54     17.818               P1           -175364.64099  0.0       N |m| 0.00 to 0.16 Mn +2.43,+4.07,+3.88,+2.54,+2.44,+2.52

The primitive cell to which the supercells and wavevectors below refer, and its spins, polymorph F3
a =   6.9042  -0.0022   0.0272  (Å; length 6.904)
b =  -1.7833   8.6167  -0.1972  (Å; length 8.802)
c =  -1.8267  -3.2541  16.7771  (Å; length 17.187)
element  fractional position   moment (μB)
Mn       0.4612 0.2903 0.5021  +4.09
Mn       0.1401 0.8120 0.6874  +4.19
Mn       0.9510 0.2827 0.5029  +4.09
Mn       0.2623 0.9636 0.0288  +4.23
Mn       0.6261 0.9662 0.5029  +4.09
Mn       0.6333 0.8088 0.6803  +4.15

Collinear spin orders in r²SCAN+U, polymorph F3: the lowest 14 of 33, each against parallel spins in its own supercell (rows of the matrix on the primitive cell)
supercell    spins         above parallel (meV a primitive cell)  gap (eV)
100/010/002  uudduddduudu  -209.751                               0.00
100/020/001  udddduduuuud  -206.417                               0.00
100/011/002  uddududuudud  -205.546                               0.00
100/010/001  uuduud        -203.631                               0.00
100/010/001  uuddud        -200.445                               0.00
100/020/001  uuduuddduddu  -197.252                               0.00
100/011/002  uudduddduudu  -196.953                               0.00
100/010/001  uddduu        -196.860                               0.00
100/010/001  udduuu        -194.322                               0.00
100/010/001  uddddu        -187.484                               0.00
100/010/001  uddudu        -185.406                               0.00
100/010/001  uududd        -181.860                               0.00
100/010/001  uudddd        -177.930                               0.00
100/010/001  ududdu        -177.731                               0.00

The order that is called the lowest from here on, polymorph F3
uudduddduudu in 100/010/002
By total energy a primitive cell, a run in another supercell lies below it, because the two supercells' parallel starts differ by more than its lead over that run. That can come from their k-meshes, or from a parallel start trapped in a higher state, which would flatter its supercell's orders, so this order may not be the lowest.


Our DFT code, HSE06, polymorph F3, the lowest order, run in supercell 100/010/002
Crystal: 108 atoms, lattice volume = 1988.363 Å³
Magnetization: 0.0000 μB (522.0000 up, 522.0000 down)
Absolute magnetization: 59.9911 μB (∫|ρ↑−ρ↓|, with the PAW one-centre terms)
E sigma→0 (E₀):  -350141.199402 eV

Our DFT code, HSE06, polymorph F3, a rival (uuduud in 100/010/001), run in supercell 100/010/002
Crystal: 108 atoms, lattice volume = 1988.363 Å³
Magnetization: 18.5000 μB (531.2500 up, 512.7500 down)
Absolute magnetization: 59.9845 μB (∫|ρ↑−ρ↓|, with the PAW one-centre terms)
E sigma→0 (E₀):  -350141.188714 eV


Classical Monte Carlo on the fitted couplings, without anisotropy, polymorph F3. Those that aren't determined keep the damped fit's own values. The order parameter m is the root of the spins' share in their strongest wavevector, and the other columns are the largest cell's. χ is from the net moment's mean square with nothing subtracted, so in a cell with a net moment it grows with the cell
T (K)  m, 288 spins  m, 1152 spins  m, 4320 spins  C (k_B a spin)  χ (μB/T a spin)  net moment / saturation  wavevector
5      0.683         0.561          0.419          0.89            0.145            0.006                    0.167 0.7 0.167
6.75   0.653         0.528          0.331          1.13            0.111            0.006                    0.167 0.7 0.167
8.96   0.594         0.570          0.287          1.05            0.092            0.007                    0.083 0.7 0
11.1   0.588         0.449          0.254          0.82            0.082            0.007                    0.083 0.7 0.333
14.7   0.488         0.394          0.187          1.20            0.0791           0.008                    0.167 0.7 0.333
